# Searches of neighbouring compositions: YScAl16Hg2O28

DFT here is VASP in r²SCAN+rVV10. “The potential” is a learned interatomic potential.

Al2HgO4, as DFT relaxed it:
P21/c; a 7.601, b 3.690, c 5.725, α 90.0, β 100.9, γ 90.0
Al 4e 0.611 0.250 0.153
Hg 2a 0.000 0.000 0.000
O 4e 0.225 0.778 0.556
O 4e 0.564 0.750 0.141
Al has 6 O at 1.88–1.94 Å; Hg has 2 O at 1.97 Å.

The relaxation of Al2HgO4 on the coarser k-mesh, printed by the script:
step   energy/eV  volume/Å³  force/(eV/Å)  pressure/GPa  cycles
   1  -205.80063    157.089        0.3418         0.959      11
   2  -205.81122    157.666        0.0321         0.045      18
   3  -205.81135    157.693         0.001         0.124      14

VASP's OSZICAR for Al2HgO4, on the final 6×4×3 k-mesh:
       N       E                     dE             d eps       ncg     rms          rms(c)
DAV:   1    -0.205839681439E+03   -0.20584E+03   -0.27174E+00  5296   0.140E+01    0.314E+00
DAV:   2    -0.205815881519E+03    0.23800E-01   -0.15949E-01  6840   0.354E+00    0.270E+00
DAV:   3    -0.205811582425E+03    0.42991E-02   -0.27257E-02  6144   0.118E+00    0.131E+00
DAV:   4    -0.205811788097E+03   -0.20567E-03   -0.51355E-03  6280   0.712E-01    0.267E-01
DAV:   5    -0.205811934976E+03   -0.14688E-03   -0.35227E-04  6312   0.157E-01    0.801E-02
DAV:   6    -0.205811928232E+03    0.67435E-05   -0.86117E-05  5856   0.710E-02    0.544E-02
DAV:   7    -0.205811964744E+03   -0.36512E-04   -0.15116E-05  4520   0.370E-02    0.329E-02
DAV:   8    -0.205811937969E+03    0.26775E-04   -0.27254E-06  3096   0.166E-02    0.787E-03
DAV:   9    -0.205811941113E+03   -0.31439E-05   -0.18658E-06  2888   0.127E-02
   1 F= -.20581194E+03 E0= -.20581194E+03  d E =-.838476E-78

AlHgO2, as DFT relaxed it:
P21/m; a 3.656, b 2.903, c 9.089, α 90.0, β 96.9, γ 90.0
Al 2e 0.222 0.250 0.406
Hg 2e 0.691 0.750 0.116
O 2e 0.185 0.750 0.273
O 2e 0.267 0.750 0.556
Al has 6 O at 1.86–1.98 Å; Hg has 2 O at 2.17–2.47 Å.

The relaxation of AlHgO2 on the coarser k-mesh, printed by the script:
step   energy/eV  volume/Å³  force/(eV/Å)  pressure/GPa  cycles
   1  -151.48706     95.247        0.3828         2.066      10
   2  -151.51547     96.244        0.0941        -0.071      13
   3  -151.51848     96.153        0.0341        -0.242      12
   4  -151.51936     95.895        0.0319        -0.141      11
   5  -151.51956     95.766        0.0094        -0.031      12

VASP's OSZICAR for AlHgO2, on the final 11×9×4 k-mesh:
       N       E                     dE             d eps       ncg     rms          rms(c)
DAV:   1    -0.151611117579E+03   -0.15161E+03   -0.18477E+00 14416   0.135E+01    0.258E+00
DAV:   2    -0.151558377206E+03    0.52740E-01   -0.22552E-01 18408   0.649E+00    0.182E+00
DAV:   3    -0.151550334297E+03    0.80429E-02   -0.35764E-02 18592   0.238E+00    0.127E+00
DAV:   4    -0.151548292601E+03    0.20417E-02   -0.96064E-03 17720   0.110E+00    0.301E-01
DAV:   5    -0.151548527739E+03   -0.23514E-03   -0.32106E-03 17160   0.554E-01    0.304E-01
DAV:   6    -0.151548544467E+03   -0.16727E-04   -0.15730E-04 16248   0.138E-01    0.294E-01
DAV:   7    -0.151548622756E+03   -0.78289E-04   -0.16158E-04 18160   0.201E-01    0.758E-02
DAV:   8    -0.151548596429E+03    0.26327E-04   -0.61617E-05 14920   0.127E-01    0.802E-02
DAV:   9    -0.151548587781E+03    0.86485E-05   -0.22812E-05 14720   0.412E-02    0.507E-02
DAV:  10    -0.151548585784E+03    0.19962E-05   -0.74735E-07  8208   0.106E-02
   1 F= -.15154859E+03 E0= -.15154858E+03  d E =-.266537E-05

ScHgO2, as DFT relaxed it:
C2/c; a 19.327, b 4.008, c 6.432, α 90.0, β 91.5, γ 90.0
Sc 8f 0.300 0.503 0.129
Hg 8f 0.447 0.822 0.449
O 8f 0.274 0.002 0.127
O 8f 0.370 0.486 0.383
Sc has 6 O at 2.06–2.15 Å; Hg has 1 O at 2.04 Å.

The relaxation of ScHgO2 on the coarser k-mesh, printed by the script:
step   energy/eV  volume/Å³  force/(eV/Å)  pressure/GPa  cycles
   1  -335.85396    249.516        0.2055         0.542      11
   2  -335.83619     244.52        0.1955          1.84      12
   3  -335.86503    249.229        0.0143         0.053      13
   4  -335.86506    249.021        0.0084        -0.005      12

VASP's OSZICAR for ScHgO2, on the final 6×4×3 k-mesh:
       N       E                     dE             d eps       ncg     rms          rms(c)
DAV:   1    -0.336062515810E+03   -0.33606E+03   -0.44536E+00 10996   0.177E+01    0.359E+00
DAV:   2    -0.335876698491E+03    0.18582E+00   -0.79446E-01 13412   0.100E+01    0.113E+00
DAV:   3    -0.335877396707E+03   -0.69822E-03   -0.17293E-01 13556   0.303E+00    0.105E+00
DAV:   4    -0.335874908540E+03    0.24882E-02   -0.15342E-02 13588   0.103E+00    0.830E-01
DAV:   5    -0.335873180763E+03    0.17278E-02   -0.64775E-03 13100   0.475E-01    0.249E-01
DAV:   6    -0.335873111371E+03    0.69392E-04   -0.18749E-03 12700   0.353E-01    0.118E-01
DAV:   7    -0.335873176655E+03   -0.65283E-04   -0.62780E-04 12628   0.165E-01    0.102E-01
DAV:   8    -0.335873156094E+03    0.20561E-04   -0.10923E-04  9940   0.913E-02    0.470E-02
DAV:   9    -0.335873150614E+03    0.54791E-05   -0.45218E-05  9092   0.535E-02    0.128E-02
DAV:  10    -0.335873151894E+03   -0.12793E-05   -0.32040E-06  5876   0.291E-02
   1 F= -.33587315E+03 E0= -.33587315E+03  d E =-.236088E-26

YHgO2, as DFT relaxed it:
C2/m; a 6.287, b 3.673, c 11.727, α 90.0, β 104.8, γ 90.0
Y 4i 0.773 0.500 0.371
Hg 4i 0.647 0.000 0.099
O 4i 0.868 0.500 0.575
O 4i 0.614 0.500 0.747
Y has 7 O at 2.19–2.50 Å; Hg has 1 O at 2.03 Å.

The relaxation of YHgO2 on the coarser k-mesh, printed by the script:
step   energy/eV  volume/Å³  force/(eV/Å)  pressure/GPa  cycles
   1  -181.08669    130.817        0.1945         1.078       8
   2  -181.08094    133.417         0.149         0.231      12
   3  -181.09301    130.284         0.023         0.182      12
   4  -181.09342    131.235        0.0232         -0.06      12
   5   -181.0936     130.95        0.0052         0.049      12

VASP's OSZICAR for YHgO2, on the final 7×7×2 k-mesh:
       N       E                     dE             d eps       ncg     rms          rms(c)
DAV:   1    -0.181115846598E+03   -0.18112E+03   -0.18142E+00  7912   0.150E+01    0.262E+00
DAV:   2    -0.181098117614E+03    0.17729E-01   -0.14941E-01  9216   0.349E+00    0.171E+00
DAV:   3    -0.181095951503E+03    0.21661E-02   -0.17562E-02  8624   0.114E+00    0.561E-01
DAV:   4    -0.181095856493E+03    0.95011E-04   -0.40590E-03  8416   0.634E-01    0.169E-01
DAV:   5    -0.181095759712E+03    0.96780E-04   -0.63640E-04  8488   0.179E-01    0.123E-01
DAV:   6    -0.181095746205E+03    0.13507E-04   -0.85314E-05  8024   0.953E-02    0.298E-02
DAV:   7    -0.181095744064E+03    0.21412E-05   -0.34086E-05  8240   0.465E-02    0.102E-02
DAV:   8    -0.181095744227E+03   -0.16373E-06   -0.56827E-06  5872   0.228E-02
   1 F= -.18109574E+03 E0= -.18109574E+03  d E =-.221601E-26

HgO, as DFT relaxed it:
Pnma; a 6.643, b 5.510, c 3.526, α 90.0, β 90.0, γ 90.0
Hg 4c 0.615 0.750 0.749
O 4c 0.864 0.750 0.085
Hg has 2 O at 2.03–2.04 Å.

The relaxation of HgO on the coarser k-mesh, printed by the script:
step   energy/eV  volume/Å³  force/(eV/Å)  pressure/GPa  cycles
   1  -221.35669    133.957        0.0763        -1.792       9
   2  -221.37649    131.292        0.0732        -1.032      11
   3  -221.39059    128.233        0.0065         0.202      13
   4  -221.39096    128.588        0.0019         0.152      13
   5  -221.39083    129.062        0.0023        -0.042      12

VASP's OSZICAR for HgO, on the final 7×4×4 k-mesh:
       N       E                     dE             d eps       ncg     rms          rms(c)
DAV:   1    -0.221415066699E+03   -0.22142E+03   -0.15884E+00  6824   0.135E+01    0.219E+00
DAV:   2    -0.221392512929E+03    0.22554E-01   -0.14449E-01  8128   0.366E+00    0.125E+00
DAV:   3    -0.221391704598E+03    0.80833E-03   -0.10939E-02  7768   0.140E+00    0.513E-01
DAV:   4    -0.221391571846E+03    0.13275E-03   -0.11739E-03  7304   0.272E-01    0.102E-01
DAV:   5    -0.221391577751E+03   -0.59047E-05   -0.22545E-04  7704   0.161E-01    0.442E-02
DAV:   6    -0.221391578755E+03   -0.10036E-05   -0.20376E-05  5808   0.563E-02
   1 F= -.22139158E+03 E0= -.22139158E+03  d E =-.292883-116

Y2HgO4, as DFT relaxed it:
C2/m; a 13.521, b 3.594, c 10.040, α 90.0, β 122.6, γ 90.0
Y 4i 0.881 0.500 0.039
Y 4i 0.339 0.500 0.699
Hg 4i 0.113 0.000 0.661
O 4i 0.266 0.500 0.886
O 4i 0.201 0.000 0.554
O 4i 0.965 0.000 0.219
O 4i 0.417 0.000 0.847
Y has 7 O at 2.20–2.55 Å; Hg has 2 O at 1.99 Å.

The relaxation of Y2HgO4 on the coarser k-mesh, printed by the script:
step   energy/eV  volume/Å³  force/(eV/Å)  pressure/GPa  cycles
   1  -265.07644    208.141        0.1417        -1.517       8
   2  -265.09123    205.506        0.0183         0.076      12

VASP's OSZICAR for Y2HgO4, on the final 7×4×3 k-mesh:
       N       E                     dE             d eps       ncg     rms          rms(c)
DAV:   1    -0.265139528585E+03   -0.26514E+03   -0.30411E+00  9304   0.141E+01    0.233E+00
DAV:   2    -0.265092844647E+03    0.46684E-01   -0.26017E-01 11560   0.380E+00    0.109E+00
DAV:   3    -0.265091942670E+03    0.90198E-03   -0.29914E-02 10688   0.103E+00    0.820E-01
DAV:   4    -0.265092229011E+03   -0.28634E-03   -0.74077E-03 11760   0.671E-01    0.219E-01
DAV:   5    -0.265091790938E+03    0.43807E-03   -0.19403E-03 10704   0.285E-01    0.742E-02
DAV:   6    -0.265091820615E+03   -0.29677E-04   -0.27671E-04 10616   0.965E-02    0.384E-02
DAV:   7    -0.265091822728E+03   -0.21132E-05   -0.29494E-05  9624   0.342E-02
   1 F= -.26509182E+03 E0= -.26509182E+03  d E =-.451847E-39

The lowest states of the two searches for AlHgO2, in the potential:
group  atoms  Å³/atom  meV/atom
P21/m      8    11.91       0.0
P21/m      8    11.90       0.0
C2/c      16    12.43       8.4
P21/c     16    13.87      30.2
P21/c     16    13.87      30.2
P21/m     16    14.04      30.9
P21/m     16    14.04      30.9
P1        48    13.90      32.9
P21/m     48    14.00      33.1
P-1       16    14.00      33.6
P-1       16    13.88      33.9
P2/m      16    12.06      34.2

The lowest of them:
P21/m; a 3.647, b 2.892, c 9.118, α 90.0, β 98.0, γ 90.0
Al 2e 0.218 0.750 0.407
Hg 2e 0.662 0.250 0.120
O 2e 0.173 0.250 0.272
O 2e 0.269 0.250 0.555
Al has 6 O at 1.85–1.97 Å; Hg has 2 O at 2.16–2.41 Å.

The lowest states of the two searches for Al3HgO5, in the potential:
group  atoms  Å³/atom  meV/atom
C2/m      18    12.67       0.0
Ima2      18    12.82       4.1
P1        36    12.52       5.3
P-1       36    12.53       5.8
P-1       18    10.43       7.2
P1        18    10.72      10.9
Pm        54    10.99      16.0
Pm        36    10.82      16.2
Pm        18    11.01      16.4
Pm        18    11.00      16.7
C2/m      18    10.90      17.6
P21/m     18    11.63      18.8

The lowest of them:
C2/m; a 23.282, b 2.895, c 6.770, α 90.0, β 90.5, γ 90.0
Al 4i 0.081 0.000 0.255
Al 2d 0.000 0.500 0.500
Al 4i 0.102 0.000 0.753
Al 2b 0.000 0.500 0.000
Hg 4i 0.297 0.000 0.559
O 4i 0.444 0.500 0.033
O 4i 0.024 0.500 0.250
O 4i 0.445 0.500 0.463
O 4i 0.359 0.000 0.262
O 4i 0.129 0.500 0.263
Al has 4 or 6 O at 1.71–2.03 Å; Hg has 2 O at 2.11–2.49 Å.

The lowest states of the two searches for Al5HgO8, in the potential:
group  atoms  Å³/atom  meV/atom
P1        56    11.24       0.0
P1        56    11.36       7.7
P1        56    11.20       7.9
P1        28    11.04       9.2
P1        28    11.07      10.6
P1        56    11.31      10.7
P-1       28    11.27      17.1
P-1       28    11.25      19.7
P-1       28    11.22      20.9
P1        28    11.30      21.2
P-1       28    11.22      21.7
P-1       56    12.11      25.2

The lowest of them:
P1; a 5.688, b 11.039, c 11.446, α 117.7, β 90.0, γ 97.4
Al 0.887 0.550 0.343
Al 0.756 0.024 0.023
Al 0.013 0.053 0.587
Al 0.946 0.791 0.092
Al 0.816 0.261 0.804
Al 0.079 0.311 0.063
Al 0.165 0.659 0.629
Al 0.994 0.950 0.748
Al 0.205 0.817 0.352
Al 0.137 0.547 0.843
Al 0.389 0.551 0.343
Al 0.256 0.026 0.028
Al 0.514 0.052 0.587
Al 0.450 0.792 0.092
Al 0.316 0.261 0.798
Al 0.577 0.311 0.062
Al 0.665 0.659 0.630
Al 0.480 0.950 0.749
Al 0.708 0.829 0.364
Al 0.636 0.546 0.843
Hg 0.838 0.350 0.568
Hg 0.059 0.278 0.328
Hg 0.280 0.113 0.385
Hg 0.582 0.279 0.328
O 0.909 0.637 0.937
O 0.001 0.955 0.406
O 0.982 0.930 0.055
O 0.235 0.934 0.610
O 0.939 0.761 0.677
O 0.039 0.159 0.083
O 0.199 0.792 0.177
O 0.094 0.379 0.816
O 0.794 0.176 0.608
O 0.926 0.708 0.341
O 0.113 0.445 0.227
O 0.243 0.973 0.859
O 0.128 0.539 0.688
O 0.831 0.320 0.985
O 0.143 0.567 0.456
O 0.031 0.134 0.773
O 0.410 0.638 0.936
O 0.477 0.955 0.406
O 0.484 0.930 0.055
O 0.734 0.933 0.587
O 0.441 0.760 0.680
O 0.541 0.159 0.082
O 0.699 0.795 0.181
O 0.596 0.378 0.816
O 0.293 0.169 0.605
O 0.430 0.709 0.341
O 0.610 0.444 0.227
O 0.743 0.973 0.852
O 0.641 0.537 0.688
O 0.330 0.318 0.982
O 0.641 0.567 0.456
O 0.537 0.134 0.773
Al has 4 to 6 O at 1.71–2.05 Å; Hg has 3 O at 2.16–2.79 Å.

The lowest states of the two searches for Al11HgO17, in the potential:
group  atoms  Å³/atom  meV/atom
P1        58    10.20       0.0
P1        58    10.46       3.6
P1        58    10.43       5.9
P1        58    10.88       6.2
P1        58    10.23       7.0
P1        58    10.36       7.3
P1        58    11.32      22.2
P1        58    10.72      24.3
P1        58    10.92      25.4
P1        58    11.35      25.7
P1        58    10.49      26.2
P1        58    10.31      26.3

The lowest of them:
P1; a 7.691, b 9.075, c 9.300, α 83.4, β 82.2, γ 67.2
Al 0.207 0.498 0.658
Al 0.020 0.371 0.953
Al 0.752 0.587 0.681
Al 0.323 0.692 0.173
Al 0.809 0.225 0.204
Al 0.021 0.361 0.459
Al 0.342 0.078 0.625
Al 0.727 0.959 0.606
Al 0.946 0.709 0.386
Al 0.038 0.023 0.483
Al 0.495 0.168 0.326
Al 0.635 0.931 0.120
Al 0.498 0.832 0.391
Al 0.213 0.074 0.147
Al 0.646 0.276 0.665
Al 0.353 0.752 0.670
Al 0.525 0.834 0.881
Al 0.758 0.588 0.176
Al 0.216 0.445 0.163
Al 0.420 0.216 0.890
Al 0.603 0.470 0.943
Al 0.612 0.479 0.438
Hg 0.981 0.741 0.922
Hg 0.960 0.022 0.913
O 0.584 0.682 0.542
O 0.129 0.177 0.555
O 0.777 0.397 0.588
O 0.206 0.354 0.805
O 0.173 0.680 0.716
O 0.440 0.437 0.578
O 0.256 0.322 0.333
O 0.747 0.775 0.278
O 0.001 0.527 0.069
O 0.006 0.545 0.546
O 0.023 0.121 0.301
O 0.269 0.877 0.501
O 0.842 0.091 0.625
O 0.920 0.878 0.468
O 0.837 0.466 0.841
O 0.853 0.468 0.335
O 0.141 0.635 0.265
O 0.009 0.184 0.032
O 0.647 0.741 0.042
O 0.260 0.880 0.087
O 0.500 0.647 0.298
O 0.633 0.287 0.362
O 0.683 0.099 0.174
O 0.726 0.795 0.730
O 0.272 0.260 0.065
O 0.535 0.007 0.480
O 0.520 0.014 0.955
O 0.513 0.645 0.816
O 0.730 0.419 0.104
O 0.380 0.526 0.063
O 0.592 0.306 0.858
O 0.421 0.000 0.250
O 0.332 0.930 0.759
O 0.504 0.141 0.698
Al has 4 to 6 O at 1.71–2.10 Å; Hg has 1 or 2 O at 2.11–2.24 Å; Hg–Hg contacts of 2.48 Å.

The lowest states of the two searches for Al2HgO4, in the potential:
group  atoms  Å³/atom  meV/atom
P21/c     14    11.22       0.0
C2/m       7    10.68       1.4
C2/m       7    10.69       1.4
C2/m      21    11.18       5.3
P-1       21    10.48      28.1
P21/c     14    10.46      30.5
Pca21     28    11.10      34.3
P-1       28    11.22      42.6
P21/c     28    10.07      44.4
P21/c     28    10.07      44.4
P21/c     14    11.40      45.0
Pna21     28    10.02      45.3

The lowest of them:
P21/c; a 7.567, b 3.690, c 5.726, α 90.0, β 100.7, γ 90.0
Al 4e 0.611 0.250 0.152
Hg 2a 0.000 0.000 0.000
O 4e 0.224 0.778 0.557
O 4e 0.564 0.750 0.141
Al has 6 O at 1.88–1.93 Å; Hg has 2 O at 1.96 Å.

The lowest states of the two searches for ScHgO2, in the potential:
group  atoms  Å³/atom  meV/atom
C2/c      16    15.60       0.0
P21/c     16    15.03       2.6
P-1       32    15.29       2.7
P21/c     16    15.03       2.7
P-1       24    15.04       3.4
P-1       32    15.48       3.6
P-1        8    14.96       5.0
P-1        8    14.96       5.0
P-1       16    14.84      11.5
P1        32    14.93      13.5
P2        16    15.01      15.4
P-1       16    15.11      31.7

The lowest of them:
C2/c; a 19.351, b 4.013, c 6.433, α 90.0, β 92.6, γ 90.0
Sc 8f 0.299 0.503 0.632
Hg 8f 0.447 0.824 0.953
O 8f 0.274 0.001 0.628
O 8f 0.370 0.491 0.890
Sc has 6 O at 2.06–2.15 Å; Hg has 1 O at 2.03 Å.

The lowest states of the two searches for YHgO2, in the potential:
group  atoms  Å³/atom  meV/atom
C2/m       8    16.35       0.0
C2/m       8    16.35       0.0
P-1       32    16.77       6.4
P-1       32    15.96       8.1
P-1       24    16.83       8.2
P-1       24    15.89      10.1
P2/c      16    16.89      12.3
P2/c      16    16.89      12.3
C2/c      16    15.88      13.4
C2/c      16    15.88      13.4
P1        32    16.37      21.5
C2/c      16    18.74      29.8

The lowest of them:
C2/m; a 6.273, b 3.671, c 11.786, α 90.0, β 105.4, γ 90.0
Y 4i 0.602 0.500 0.371
Hg 4i 0.453 0.000 0.099
O 4i 0.705 0.500 0.574
O 4i 0.126 0.500 0.746
Y has 7 O at 2.18–2.51 Å; Hg has 1 O at 2.02 Å.

The lowest states of the two searches for YAl4HgO8, in the potential:
group  atoms  Å³/atom  meV/atom
Cm        28    13.02       0.0
Cm        28    13.03       0.0
Cm        28    12.74       0.3
Cm        28    13.01       0.6
Cm        28    13.01       0.6
Cm        28    12.59      11.8
Cm        28    13.00      15.7
Pc        56    12.36      17.2
Cc        56    12.35      18.9
P-1       28    12.05      30.0
P1        28    11.22      30.6
P-1       28    12.04      31.3

The lowest of them:
Cm; a 10.085, b 8.274, c 10.072, α 90.0, β 119.8, γ 90.0
Y 2a 0.248 0.000 0.256
Y 2a 0.752 0.000 0.766
Al 4b 0.895 0.195 0.088
Al 4b 0.577 0.808 0.403
Al 4b 0.895 0.696 0.581
Al 4b 0.571 0.301 0.908
Hg 2a 0.061 0.000 0.568
Hg 2a 0.309 0.000 0.823
O 4b 0.251 0.682 0.578
O 4b 0.565 0.818 0.760
O 2a 0.330 0.500 0.020
O 2a 0.004 0.500 0.335
O 4b 0.435 0.731 0.441
O 4b 0.746 0.686 0.079
O 4b 0.071 0.814 0.258
O 2a 0.332 0.000 0.511
O 2a 0.007 0.000 0.848
O 4b 0.423 0.235 0.938
Y has 6 O at 2.28–2.41 Å; Al has 4 O at 1.74–1.77 Å; Hg has 2 O at 2.26–2.30 Å.

The lowest states of the two searches for ScAl4HgO8, in the potential:
group  atoms  Å³/atom  meV/atom
P-1       28    12.57       0.0
P-1       28    12.57       0.0
P-1       28    12.59       1.6
P1        28    12.53       3.5
Cm        28    11.30       3.6
P1        28    12.54       5.5
P1        28    12.54       5.5
P-1       28    12.48       6.5
P-1       28    12.48       6.5
P-1       28    12.50       9.1
P-1       56    12.52      10.2
P1        28    12.51      12.5

The lowest of them:
P-1; a 5.799, b 5.961, c 10.582, α 89.5, β 85.0, γ 75.0
Sc 2i 0.420 0.895 0.874
Al 2i 0.565 0.605 0.110
Al 2i 0.870 0.039 0.740
Al 2i 0.001 0.257 0.000
Al 2i 0.117 0.467 0.263
Hg 2i 0.708 0.886 0.459
O 2i 0.962 0.007 0.123
O 2i 0.060 0.488 0.872
O 2i 0.561 0.139 0.784
O 2i 0.430 0.414 0.218
O 2i 0.317 0.185 0.002
O 2i 0.072 0.223 0.342
O 2i 0.968 0.261 0.655
O 2i 0.316 0.658 0.003
Sc has 6 O at 2.03–2.14 Å; Al has 4 or 6 O at 1.73–2.12 Å; Hg has 2 O at 2.13–2.55 Å.

The lowest states of the two searches for YScAl4Hg2O10, in the potential:
group  atoms  Å³/atom  meV/atom
P1        18    12.77       0.0
P1        36    12.08       6.2
P1        36    12.04      10.2
P1        18    13.29      12.0
Cc        36    13.29      12.1
P1        36    12.00      13.7
P1        36    12.47      14.3
P1        36    12.25      15.1
Cm        36    12.09      16.4
P1        36    12.80      21.7
P1        36    13.21      22.5
P1        36    12.92      23.3

The lowest of them:
P1; a 3.128, b 7.445, c 9.990, α 81.3, β 89.0, γ 89.6
Y 0.562 0.396 0.180
Sc 0.550 0.700 0.369
Al 0.552 0.281 0.604
Al 0.067 0.978 0.142
Al 0.067 0.303 0.887
Al 0.060 0.107 0.419
Hg 0.901 0.895 0.838
Hg 0.666 0.682 0.685
O 0.072 0.073 0.968
O 0.067 0.435 0.015
O 0.054 0.160 0.620
O 0.048 0.866 0.426
O 0.513 0.519 0.546
O 0.558 0.221 0.424
O 0.066 0.166 0.229
O 0.567 0.868 0.172
O 0.057 0.558 0.284
O 0.570 0.324 0.793
Y has 7 O at 2.25–2.59 Å; Sc has 6 O at 2.06–2.16 Å; Al has 4 or 5 O at 1.72–2.10 Å; Hg has 1 O at 2.04–2.07 Å; Hg–Hg contacts of 2.49 Å.

The lowest states of the two searches for YScAl6Hg2O13, in the potential:
group  atoms  Å³/atom  meV/atom
P1        46    12.11       0.0
P1        46    12.22       2.2
P1        46    11.90       4.2
P1        23    11.08       6.6
P1        46    11.40       7.3
Cm        23    11.49       9.7
P1        46    11.34       9.9
P1        23    11.73      10.5
P-1       46    11.46      10.6
P1        23    11.25      10.9
P1        23    11.24      11.1
P1        23    11.23      11.1

The lowest of them:
P1; a 5.811, b 9.277, c 10.580, α 83.0, β 84.6, γ 80.7
Y 0.851 0.514 0.785
Y 0.137 0.516 0.217
Sc 0.510 0.820 0.655
Sc 0.471 0.204 0.345
Al 0.698 0.127 0.601
Al 0.720 0.407 0.128
Al 0.981 0.168 0.340
Al 0.886 0.379 0.531
Al 0.620 0.614 0.329
Al 0.788 0.898 0.409
Al 0.198 0.127 0.606
Al 0.268 0.622 0.879
Al 0.015 0.848 0.659
Al 0.370 0.404 0.680
Al 0.099 0.635 0.474
Al 0.270 0.891 0.400
Hg 0.664 0.931 0.909
Hg 0.574 0.964 0.143
Hg 0.010 0.169 0.990
Hg 0.148 0.891 0.025
O 0.214 0.660 0.040
O 0.993 0.004 0.495
O 0.964 0.311 0.209
O 0.805 0.379 0.967
O 0.732 0.582 0.173
O 0.721 0.258 0.449
O 0.884 0.536 0.404
O 0.635 0.468 0.633
O 0.833 0.757 0.560
O 0.769 0.059 0.287
O 0.734 0.959 0.713
O 0.917 0.219 0.659
O 0.568 0.807 0.343
O 0.023 0.714 0.798
O 0.513 0.011 0.504
O 0.260 0.446 0.835
O 0.530 0.684 0.817
O 0.458 0.348 0.188
O 0.157 0.254 0.448
O 0.353 0.552 0.372
O 0.105 0.479 0.603
O 0.269 0.758 0.550
O 0.266 0.055 0.289
O 0.216 0.958 0.708
O 0.416 0.215 0.663
O 0.059 0.795 0.342
Y has 6 O at 2.19–2.45 Å; Sc has 6 O at 2.00–2.30 Å; Al has 4 to 6 O at 1.74–2.11 Å; Hg has 1 or 3 O at 2.08–2.42 Å.

The lowest states of the two searches for YScAl8Hg2O17, in the potential:
group  atoms  Å³/atom  meV/atom
P1        58    11.80       0.0
P1        58    11.58       4.5
P1        58    11.67       4.6
P1        58    11.60       5.1
P1        58    11.68       5.4
P1        29    11.59       8.7
P1        58    11.72       9.4
P1        58    11.57      11.1
P1        58    11.33      11.6
P1        58    11.77      12.1
P1        58    11.57      12.5
P1        29    11.93      12.8

The lowest of them:
P1; a 7.898, b 9.060, c 10.995, α 83.5, β 74.9, γ 64.3
Y 0.558 0.199 0.585
Y 0.133 0.169 0.107
Sc 0.359 0.614 0.713
Sc 0.257 0.009 0.746
Al 0.202 0.499 0.015
Al 0.240 0.712 0.222
Al 0.290 0.323 0.284
Al 0.845 0.535 0.978
Al 0.510 0.857 0.117
Al 0.492 0.608 0.940
Al 0.671 0.383 0.266
Al 0.882 0.608 0.218
Al 0.694 0.506 0.513
Al 0.741 0.697 0.729
Al 0.799 0.305 0.779
Al 0.341 0.549 0.467
Al 0.585 0.044 0.856
Al 0.977 0.872 0.633
Al 0.987 0.609 0.442
Al 0.149 0.371 0.776
Hg 0.532 0.906 0.402
Hg 0.667 0.199 0.046
Hg 0.016 0.867 0.992
Hg 0.054 0.105 0.407
O 0.674 0.395 0.660
O 0.959 0.666 0.040
O 0.374 0.499 0.878
O 0.438 0.021 0.568
O 0.532 0.291 0.220
O 0.654 0.802 0.229
O 0.107 0.376 0.948
O 0.302 0.625 0.073
O 0.492 0.733 0.793
O 0.734 0.144 0.853
O 0.491 0.031 0.018
O 0.610 0.708 0.999
O 0.266 0.895 0.180
O 0.799 0.481 0.148
O 0.395 0.154 0.781
O 0.720 0.426 0.919
O 0.419 0.590 0.301
O 0.164 0.406 0.164
O 0.452 0.655 0.532
O 0.861 0.512 0.373
O 0.113 0.038 0.943
O 0.051 0.244 0.731
O 0.140 0.851 0.722
O 0.603 0.376 0.439
O 0.791 0.633 0.575
O 0.011 0.707 0.288
O 0.281 0.134 0.290
O 0.874 0.059 0.558
O 0.087 0.715 0.519
O 0.749 0.887 0.740
O 0.299 0.438 0.650
O 0.884 0.189 0.244
O 0.216 0.430 0.425
O 0.928 0.569 0.802
Y has 6 or 7 O at 2.09–2.62 Å; Sc has 5 or 6 O at 1.99–2.38 Å; Al has 4 to 6 O at 1.74–2.16 Å; Hg has 2 or 3 O at 1.98–2.38 Å.
